# Tests for magnetic moments: CeV3SbF20

The nominal charges in CeV3SbF20 are Ce +3, V +4, Sb +5 and F -1.

Our DFT code, spin-polarised r²SCAN+U with U in eV of Ce 3.88, V 5.25, polymorph F1 (state F1-1), seeded moments: free atoms (some lines and columns)
Crystal: 50 atoms, lattice volume = 690.684 Å³
Starting moments: Σ|m| = 8 μB on 8 of 50 sites
SCF iter   1: F=-71793.640181 eV  dr2=4.41e3  M=4.423 μB ∫|m|=12.809 μB
SCF iter   2: F=-75963.045443 eV  dr2=2.58e2  M=8.000 μB ∫|m|=10.635 μB
SCF iter   8: F=-76087.275580 eV  dr2=2.45e-1  M=8.000 μB ∫|m|=9.769 μB
SCF iter  15: F=-76087.752190 eV  dr2=2.29e-7  M=8.000 μB ∫|m|=9.458 μB
SCF converged after 15 iterations
Magnetization: 8.0000 μB (210.0000 up, 202.0000 down)
Absolute magnetization: 9.4261 μB (∫|ρ↑−ρ↓|, with the PAW one-centre terms)
E sigma→0 (E₀):  -76087.752190 eV

Our DFT code, spin-polarised r²SCAN+U with U in eV of Ce 3.88, V 5.25, polymorph F1 (state F1-1), seeded moments: nominal charges (some lines and columns)
Crystal: 50 atoms, lattice volume = 690.684 Å³
Starting moments: Σ|m| = 7.6 μB on 8 of 50 sites
SCF iter   1: dr2=4.46e3  M=1.384 μB ∫|m|=9.700 μB
SCF iter   2: dr2=2.63e2  M=8.000 μB ∫|m|=8.971 μB
SCF iter  10: F=-76083.229262 eV  dr2=2.17e0  M=8.000 μB ∫|m|=9.019 μB
SCF iter  19: F=-76087.752187 eV  dr2=2.65e-7  M=8.000 μB ∫|m|=9.458 μB
SCF converged after 19 iterations
Magnetization: 8.0000 μB (210.0000 up, 202.0000 down)
Absolute magnetization: 9.4262 μB (∫|ρ↑−ρ↓|, with the PAW one-centre terms)
E sigma→0 (E₀):  -76087.752187 eV

Our DFT code, spin-polarised r²SCAN+U with U in eV of Ce 3.88, V 5.25, polymorph F1 (state F1-1), seeded moments: last state (some lines and columns)
Crystal: 50 atoms, lattice volume = 690.684 Å³
Starting moments: Σ|m| = 8.21 μB on 8 of 50 sites
SCF iter   1: dr2=4.42e3  M=6.423 μB ∫|m|=11.786 μB
SCF iter   2: dr2=2.61e2  M=8.000 μB ∫|m|=9.355 μB
SCF iter  11: F=-76087.202417 eV  dr2=1.09e0  M=8.000 μB ∫|m|=9.614 μB
SCF iter  21: F=-76087.752109 eV  dr2=1.63e-5  M=8.000 μB ∫|m|=9.458 μB
SCF converged after 21 iterations
Magnetization: 8.0000 μB (210.0000 up, 202.0000 down)
Absolute magnetization: 9.4257 μB (∫|ρ↑−ρ↓|, with the PAW one-centre terms)
E sigma→0 (E₀):  -76087.752109 eV

Our DFT code, spin-polarised r²SCAN+U with U in eV of Ce 3.68, V 5.21, polymorph F2 (state F2-1), seeded moments: free atoms (some lines and columns)
Crystal: 50 atoms, lattice volume = 711.015 Å³
Starting moments: Σ|m| = 8 μB on 8 of 50 sites
SCF iter   1: F=-70719.818923 eV  dr2=5.52e3  M=6.059 μB ∫|m|=13.676 μB
SCF iter   2: F=-75959.313655 eV  dr2=2.83e2  M=8.000 μB ∫|m|=10.492 μB
SCF iter  31: F=-76087.528450 eV  dr2=4.70e-1  M=8.000 μB ∫|m|=9.673 μB
SCF iter  61: F=-76087.937538 eV  dr2=1.11e-6  M=8.000 μB ∫|m|=9.483 μB
SCF converged after 61 iterations
Magnetization: 8.0000 μB (210.0000 up, 202.0000 down)
Absolute magnetization: 9.4543 μB (∫|ρ↑−ρ↓|, with the PAW one-centre terms)
E sigma→0 (E₀):  -76087.937538 eV

Our DFT code, spin-polarised r²SCAN+U with U in eV of Ce 3.68, V 5.21, polymorph F2 (state F2-1), seeded moments: nominal charges (some lines and columns)
Crystal: 50 atoms, lattice volume = 711.015 Å³
Starting moments: Σ|m| = 7.6 μB on 8 of 50 sites
SCF iter   1: dr2=5.31e3  M=6.109 μB ∫|m|=8.770 μB
SCF iter   2: dr2=2.83e2  M=8.000 μB ∫|m|=9.036 μB
SCF iter  32: F=-76087.600763 eV  dr2=1.54e-5  M=8.000 μB ∫|m|=9.416 μB
SCF iter  62: F=-76087.604278 eV  dr2=1.57e-6  M=8.000 μB ∫|m|=9.414 μB
SCF converged after 62 iterations
Magnetization: 8.0000 μB (210.0000 up, 202.0000 down)
Absolute magnetization: 9.4093 μB (∫|ρ↑−ρ↓|, with the PAW one-centre terms)
E sigma→0 (E₀):  -76087.604278 eV

Our DFT code, spin-polarised r²SCAN+U with U in eV of Ce 3.68, V 5.21, polymorph F2 (state F2-1), seeded moments: last state (some lines and columns)
Crystal: 50 atoms, lattice volume = 711.015 Å³
Starting moments: Σ|m| = 8.22 μB on 8 of 50 sites
SCF iter   1: dr2=5.44e3  M=6.319 μB ∫|m|=10.497 μB
SCF iter   2: dr2=2.83e2  M=8.000 μB ∫|m|=9.339 μB
SCF iter  12: F=-76085.557140 eV  dr2=4.16e0  M=8.000 μB ∫|m|=9.797 μB
SCF iter  22: F=-76087.941490 eV  dr2=1.73e-5  M=8.000 μB ∫|m|=9.489 μB
SCF converged after 22 iterations
Magnetization: 8.0000 μB (210.0000 up, 202.0000 down)
Absolute magnetization: 9.4603 μB (∫|ρ↑−ρ↓|, with the PAW one-centre terms)
E sigma→0 (E₀):  -76087.941490 eV

Our DFT code, spin-polarised r²SCAN+U with U in eV of Ce 9.25, V 5.53, polymorph F3 (state F3-1), seeded moments: free atoms (some lines and columns)
Crystal: 50 atoms, lattice volume = 713.972 Å³
Starting moments: Σ|m| = 8 μB on 8 of 50 sites
SCF iter   1: F=-75678.283998 eV  dr2=4.56e2  M=9.499 μB ∫|m|=15.861 μB
SCF iter   2: F=-75724.632786 eV  dr2=3.98e2  M=8.000 μB ∫|m|=11.983 μB
SCF iter  16: F=-76082.311468 eV  dr2=3.86e0  M=6.000 μB ∫|m|=9.719 μB
SCF iter  31: F=-76085.156171 eV  dr2=1.61e-8  M=6.000 μB ∫|m|=9.391 μB
SCF converged after 31 iterations
Magnetization: 6.0000 μB (209.0000 up, 203.0000 down)
Absolute magnetization: 9.3580 μB (∫|ρ↑−ρ↓|, with the PAW one-centre terms)
E sigma→0 (E₀):  -76085.156171 eV

Our DFT code, spin-polarised r²SCAN+U with U in eV of Ce 9.25, V 5.53, polymorph F3 (state F3-1), seeded moments: nominal charges (some lines and columns)
Crystal: 50 atoms, lattice volume = 713.972 Å³
Starting moments: Σ|m| = 7.6 μB on 8 of 50 sites
SCF iter   1: dr2=1.36e2  M=9.981 μB ∫|m|=11.577 μB
SCF iter   2: dr2=2.59e1  M=8.000 μB ∫|m|=9.019 μB
SCF iter  13: F=-76085.080527 eV  dr2=2.10e-3  M=8.000 μB ∫|m|=9.376 μB
SCF iter  24: F=-76085.161278 eV  dr2=3.39e-8  M=8.000 μB ∫|m|=9.396 μB
SCF converged after 24 iterations
Magnetization: 8.0000 μB (210.0000 up, 202.0000 down)
Absolute magnetization: 9.3635 μB (∫|ρ↑−ρ↓|, with the PAW one-centre terms)
E sigma→0 (E₀):  -76085.161278 eV

Our DFT code, spin-polarised r²SCAN+U with U in eV of Ce 9.25, V 5.53, polymorph F3 (state F3-1), seeded moments: last state (some lines and columns)
Crystal: 50 atoms, lattice volume = 713.972 Å³
Starting moments: Σ|m| = 8.13 μB on 8 of 50 sites
SCF iter   1: dr2=2.15e2  M=10.132 μB ∫|m|=13.292 μB
SCF iter   2: dr2=2.49e1  M=8.000 μB ∫|m|=9.469 μB
SCF iter  10: F=-76083.729965 eV  dr2=1.35e0  M=8.000 μB ∫|m|=9.292 μB
SCF iter  19: F=-76084.521548 eV  dr2=4.55e-5  M=8.000 μB ∫|m|=9.189 μB
SCF converged after 19 iterations
Magnetization: 8.0000 μB (210.0000 up, 202.0000 down)
Absolute magnetization: 9.1675 μB (∫|ρ↑−ρ↓|, with the PAW one-centre terms)
E sigma→0 (E₀):  -76084.521548 eV

Our DFT code, spin-polarised r²SCAN+U with U in eV of Ce 4.05, V 5.22, polymorph S10, seeded moments: free atoms (some lines and columns)
Crystal: 50 atoms, lattice volume = 708.606 Å³
Starting moments: Σ|m| = 8 μB on 8 of 50 sites
SCF iter   1: F=-71093.051427 eV  dr2=5.14e3  M=5.735 μB ∫|m|=13.662 μB
SCF iter   2: F=-75962.630420 eV  dr2=2.72e2  M=8.000 μB ∫|m|=10.312 μB
SCF iter  30: F=-76087.518654 eV  dr2=3.49e-1  M=8.000 μB ∫|m|=9.553 μB
SCF iter  58: F=-76087.752534 eV  dr2=9.14e-7  M=8.000 μB ∫|m|=9.454 μB
SCF converged after 58 iterations
Magnetization: 8.0000 μB (210.0000 up, 202.0000 down)
Absolute magnetization: 9.4240 μB (∫|ρ↑−ρ↓|, with the PAW one-centre terms)
E sigma→0 (E₀):  -76087.752534 eV

Our DFT code, spin-polarised r²SCAN+U with U in eV of Ce 4.05, V 5.22, polymorph S10, seeded moments: nominal charges (some lines and columns)
Crystal: 50 atoms, lattice volume = 708.606 Å³
Starting moments: Σ|m| = 7.6 μB on 8 of 50 sites
SCF iter   1: dr2=4.79e3  M=4.135 μB ∫|m|=8.754 μB
SCF iter   2: dr2=2.66e2  M=8.000 μB ∫|m|=8.941 μB
SCF iter  12: F=-76083.554095 eV  dr2=1.72e0  M=8.000 μB ∫|m|=9.188 μB
SCF iter  22: F=-76087.755096 eV  dr2=5.27e-8  M=8.000 μB ∫|m|=9.454 μB
SCF converged after 22 iterations
Magnetization: 8.0000 μB (210.0000 up, 202.0000 down)
Absolute magnetization: 9.4246 μB (∫|ρ↑−ρ↓|, with the PAW one-centre terms)
E sigma→0 (E₀):  -76087.755096 eV

Our DFT code, spin-polarised r²SCAN+U with U in eV of Ce 4.05, V 5.22, polymorph S10, seeded moments: last state (some lines and columns)
Crystal: 50 atoms, lattice volume = 708.606 Å³
Starting moments: Σ|m| = 8.18 μB on 8 of 50 sites
SCF iter   1: dr2=5.04e3  M=5.846 μB ∫|m|=10.691 μB
SCF iter   2: dr2=2.75e2  M=8.000 μB ∫|m|=9.212 μB
SCF iter  12: F=-76085.901676 eV  dr2=3.27e0  M=8.000 μB ∫|m|=9.725 μB
SCF iter  23: F=-76087.754974 eV  dr2=2.93e-5  M=8.000 μB ∫|m|=9.455 μB
SCF converged after 23 iterations
Magnetization: 8.0000 μB (210.0000 up, 202.0000 down)
Absolute magnetization: 9.4253 μB (∫|ρ↑−ρ↓|, with the PAW one-centre terms)
E sigma→0 (E₀):  -76087.754974 eV

Our DFT code, spin-polarised r²SCAN+U with U in eV of Ce 4.09, V 5.23, polymorph S11, seeded moments: free atoms (some lines and columns)
Crystal: 50 atoms, lattice volume = 710.727 Å³
Starting moments: Σ|m| = 8 μB on 8 of 50 sites
SCF iter   1: F=-71536.961795 eV  dr2=4.69e3  M=5.111 μB ∫|m|=13.703 μB
SCF iter   2: F=-75958.603451 eV  dr2=2.67e2  M=8.000 μB ∫|m|=10.561 μB
SCF iter  20: F=-76086.793769 eV  dr2=1.42e0  M=8.000 μB ∫|m|=9.696 μB
SCF iter  38: F=-76087.662894 eV  dr2=3.06e-6  M=8.000 μB ∫|m|=9.433 μB
SCF converged after 38 iterations
Magnetization: 8.0000 μB (210.0000 up, 202.0000 down)
Absolute magnetization: 9.4009 μB (∫|ρ↑−ρ↓|, with the PAW one-centre terms)
E sigma→0 (E₀):  -76087.662894 eV

Our DFT code, spin-polarised r²SCAN+U with U in eV of Ce 4.09, V 5.23, polymorph S11, seeded moments: nominal charges (some lines and columns)
Crystal: 50 atoms, lattice volume = 710.727 Å³
Starting moments: Σ|m| = 7.6 μB on 8 of 50 sites
SCF iter   1: dr2=4.77e3  M=1.984 μB ∫|m|=9.793 μB
SCF iter   2: dr2=2.68e2  M=8.000 μB ∫|m|=8.951 μB
SCF iter  12: F=-76084.409191 eV  dr2=6.14e-1  M=8.000 μB ∫|m|=9.106 μB
SCF iter  22: F=-76087.672343 eV  dr2=1.25e-7  M=8.000 μB ∫|m|=9.434 μB
SCF converged after 22 iterations
Magnetization: 8.0000 μB (210.0000 up, 202.0000 down)
Absolute magnetization: 9.4021 μB (∫|ρ↑−ρ↓|, with the PAW one-centre terms)
E sigma→0 (E₀):  -76087.672343 eV

Our DFT code, spin-polarised r²SCAN+U with U in eV of Ce 4.09, V 5.23, polymorph S11, seeded moments: last state (some lines and columns)
Crystal: 50 atoms, lattice volume = 710.727 Å³
Starting moments: Σ|m| = 8.18 μB on 8 of 50 sites
SCF iter   1: dr2=4.67e3  M=5.877 μB ∫|m|=12.140 μB
SCF iter   2: dr2=2.62e2  M=8.000 μB ∫|m|=9.291 μB
SCF iter  12: F=-76087.471267 eV  dr2=4.37e-1  M=8.000 μB ∫|m|=9.514 μB
SCF iter  22: F=-76087.672220 eV  dr2=4.49e-6  M=8.000 μB ∫|m|=9.434 μB
SCF converged after 22 iterations
Magnetization: 8.0000 μB (210.0000 up, 202.0000 down)
Absolute magnetization: 9.4020 μB (∫|ρ↑−ρ↓|, with the PAW one-centre terms)
E sigma→0 (E₀):  -76087.672220 eV

Our DFT code, spin-polarised r²SCAN+U with U in eV of Ce 3.98, V 5.24, polymorph S17, seeded moments: free atoms (some lines and columns)
Crystal: 50 atoms, lattice volume = 681.836 Å³
Starting moments: Σ|m| = 8 μB on 8 of 50 sites
SCF iter   1: F=-72269.220553 eV  dr2=3.93e3  M=5.356 μB ∫|m|=13.612 μB
SCF iter   2: F=-76007.368880 eV  dr2=1.26e2  M=8.000 μB ∫|m|=11.735 μB
SCF iter  16: F=-76087.440947 eV  dr2=5.03e-2  M=8.000 μB ∫|m|=9.350 μB
SCF iter  31: F=-76087.477458 eV  dr2=4.07e-6  M=8.000 μB ∫|m|=9.458 μB
SCF converged after 31 iterations
Magnetization: 8.0000 μB (210.0000 up, 202.0000 down)
Absolute magnetization: 9.4268 μB (∫|ρ↑−ρ↓|, with the PAW one-centre terms)
E sigma→0 (E₀):  -76087.477458 eV

Our DFT code, spin-polarised r²SCAN+U with U in eV of Ce 3.98, V 5.24, polymorph S17, seeded moments: nominal charges (some lines and columns)
Crystal: 50 atoms, lattice volume = 681.836 Å³
Starting moments: Σ|m| = 7.6 μB on 8 of 50 sites
SCF iter   1: dr2=4.33e3  M=2.414 μB ∫|m|=9.703 μB
SCF iter   2: dr2=2.51e2  M=8.000 μB ∫|m|=8.922 μB
SCF iter   9: dr2=8.08e-1  M=8.000 μB ∫|m|=8.976 μB
SCF iter  16: F=-76087.478670 eV  dr2=2.24e-7  M=8.000 μB ∫|m|=9.460 μB
SCF converged after 16 iterations
Magnetization: 8.0000 μB (210.0000 up, 202.0000 down)
Absolute magnetization: 9.4285 μB (∫|ρ↑−ρ↓|, with the PAW one-centre terms)
E sigma→0 (E₀):  -76087.478670 eV

Our DFT code, spin-polarised r²SCAN+U with U in eV of Ce 3.98, V 5.24, polymorph S17, seeded moments: last state (some lines and columns)
Crystal: 50 atoms, lattice volume = 681.836 Å³
Starting moments: Σ|m| = 8.18 μB on 8 of 50 sites
SCF iter   1: dr2=3.90e3  M=8.546 μB ∫|m|=13.133 μB
SCF iter   2: dr2=2.27e2  M=8.000 μB ∫|m|=9.386 μB
SCF iter  11: F=-76087.143248 eV  dr2=6.65e-1  M=8.000 μB ∫|m|=9.588 μB
SCF iter  20: F=-76087.478597 eV  dr2=1.03e-5  M=8.000 μB ∫|m|=9.460 μB
SCF converged after 20 iterations
Magnetization: 8.0000 μB (210.0000 up, 202.0000 down)
Absolute magnetization: 9.4288 μB (∫|ρ↑−ρ↓|, with the PAW one-centre terms)
E sigma→0 (E₀):  -76087.478597 eV

Our DFT code, spin-polarised r²SCAN+U with U in eV of Ce 3.94, V 5.24, polymorph S37, seeded moments: free atoms (some lines and columns)
Crystal: 50 atoms, lattice volume = 695.092 Å³
Starting moments: Σ|m| = 8 μB on 8 of 50 sites
SCF iter   1: F=-71592.903656 eV  dr2=4.61e3  M=4.694 μB ∫|m|=12.914 μB
SCF iter   2: F=-75966.538605 eV  dr2=2.57e2  M=8.000 μB ∫|m|=10.620 μB
SCF iter   8: F=-76087.301131 eV  dr2=1.46e-1  M=8.000 μB ∫|m|=9.487 μB
SCF iter  14: F=-76087.436188 eV  dr2=6.84e-8  M=8.000 μB ∫|m|=9.468 μB
SCF converged after 14 iterations
Magnetization: 8.0000 μB (210.0000 up, 202.0000 down)
Absolute magnetization: 9.4363 μB (∫|ρ↑−ρ↓|, with the PAW one-centre terms)
E sigma→0 (E₀):  -76087.436188 eV

Our DFT code, spin-polarised r²SCAN+U with U in eV of Ce 3.94, V 5.24, polymorph S37, seeded moments: nominal charges (some lines and columns)
Crystal: 50 atoms, lattice volume = 695.092 Å³
Starting moments: Σ|m| = 7.6 μB on 8 of 50 sites
SCF iter   1: dr2=4.51e3  M=3.610 μB ∫|m|=9.494 μB
SCF iter   2: dr2=6.14e2  M=15.336 μB ∫|m|=16.605 μB
SCF iter   9: dr2=6.05e-1  M=8.000 μB ∫|m|=9.102 μB
SCF iter  17: F=-76087.436188 eV  dr2=9.37e-8  M=8.000 μB ∫|m|=9.468 μB
SCF converged after 17 iterations
Magnetization: 8.0000 μB (210.0000 up, 202.0000 down)
Absolute magnetization: 9.4363 μB (∫|ρ↑−ρ↓|, with the PAW one-centre terms)
E sigma→0 (E₀):  -76087.436188 eV

Our DFT code, spin-polarised r²SCAN+U with U in eV of Ce 3.94, V 5.24, polymorph S37, seeded moments: last state (some lines and columns)
Crystal: 50 atoms, lattice volume = 695.092 Å³
Starting moments: Σ|m| = 8.2 μB on 8 of 50 sites
SCF iter   1: dr2=4.61e3  M=5.385 μB ∫|m|=11.037 μB
SCF iter   2: dr2=2.63e2  M=8.000 μB ∫|m|=9.323 μB
SCF iter  11: F=-76087.077333 eV  dr2=7.37e-1  M=8.000 μB ∫|m|=9.601 μB
SCF iter  20: F=-76087.436107 eV  dr2=1.67e-5  M=8.000 μB ∫|m|=9.468 μB
SCF converged after 20 iterations
Magnetization: 8.0000 μB (210.0000 up, 202.0000 down)
Absolute magnetization: 9.4365 μB (∫|ρ↑−ρ↓|, with the PAW one-centre terms)
E sigma→0 (E₀):  -76087.436107 eV

Our DFT code, spin-polarised r²SCAN+U with U in eV of Ce 3.97, V 5.23, polymorph S6, seeded moments: free atoms (some lines and columns)
Crystal: 50 atoms, lattice volume = 679.325 Å³
Starting moments: Σ|m| = 8 μB on 8 of 50 sites
SCF iter   1: F=-72048.509172 eV  dr2=4.16e3  M=4.276 μB ∫|m|=13.112 μB
SCF iter   2: F=-75995.440807 eV  dr2=1.49e2  M=8.000 μB ∫|m|=11.408 μB
SCF iter  16: F=-76087.727049 eV  dr2=6.68e-2  M=8.000 μB ∫|m|=9.692 μB
SCF iter  31: F=-76087.770070 eV  dr2=9.38e-6  M=8.000 μB ∫|m|=9.438 μB
SCF converged after 31 iterations
Magnetization: 8.0000 μB (210.0000 up, 202.0000 down)
Absolute magnetization: 9.4069 μB (∫|ρ↑−ρ↓|, with the PAW one-centre terms)
E sigma→0 (E₀):  -76087.770070 eV

Our DFT code, spin-polarised r²SCAN+U with U in eV of Ce 3.97, V 5.23, polymorph S6, seeded moments: nominal charges (some lines and columns)
Crystal: 50 atoms, lattice volume = 679.325 Å³
Starting moments: Σ|m| = 7.6 μB on 8 of 50 sites
SCF iter   1: dr2=4.23e3  M=2.745 μB ∫|m|=10.939 μB
SCF iter   2: dr2=2.41e2  M=8.000 μB ∫|m|=8.953 μB
SCF iter  13: F=-76083.460592 eV  dr2=1.55e0  M=8.000 μB ∫|m|=9.354 μB
SCF iter  24: F=-76087.770931 eV  dr2=6.14e-7  M=8.000 μB ∫|m|=9.437 μB
SCF converged after 24 iterations
Magnetization: 8.0000 μB (210.0000 up, 202.0000 down)
Absolute magnetization: 9.4058 μB (∫|ρ↑−ρ↓|, with the PAW one-centre terms)
E sigma→0 (E₀):  -76087.770931 eV

Our DFT code, spin-polarised r²SCAN+U with U in eV of Ce 3.97, V 5.23, polymorph S6, seeded moments: last state (some lines and columns)
Crystal: 50 atoms, lattice volume = 679.325 Å³
Starting moments: Σ|m| = 8.18 μB on 8 of 50 sites
SCF iter   1: dr2=3.91e3  M=7.848 μB ∫|m|=13.498 μB
SCF iter   2: dr2=2.27e2  M=8.000 μB ∫|m|=9.395 μB
SCF iter  11: F=-76087.414558 eV  dr2=6.91e-1  M=8.000 μB ∫|m|=9.561 μB
SCF iter  20: F=-76087.770851 eV  dr2=1.33e-5  M=8.000 μB ∫|m|=9.438 μB
SCF converged after 20 iterations
Magnetization: 8.0000 μB (210.0000 up, 202.0000 down)
Absolute magnetization: 9.4065 μB (∫|ρ↑−ρ↓|, with the PAW one-centre terms)
E sigma→0 (E₀):  -76087.770851 eV

Our DFT code, spin-polarised r²SCAN+U with U in eV of Ce 4.03, V 5.23, polymorph S8, seeded moments: free atoms (some lines and columns)
Crystal: 50 atoms, lattice volume = 718.406 Å³
Starting moments: Σ|m| = 8 μB on 8 of 50 sites
SCF iter   1: F=-71717.281956 eV  dr2=4.50e3  M=5.416 μB ∫|m|=13.763 μB
SCF iter   2: F=-75955.699386 eV  dr2=2.65e2  M=8.000 μB ∫|m|=10.624 μB
SCF iter  16: F=-74695.264900 eV  dr2=1.42e3  M=-0.000 μB ∫|m|=10.361 μB
SCF iter  31: F=-76087.801444 eV  dr2=1.25e-7  M=2.000 μB ∫|m|=9.400 μB
SCF converged after 31 iterations
Magnetization: 2.0000 μB (207.0000 up, 205.0000 down)
Absolute magnetization: 9.3642 μB (∫|ρ↑−ρ↓|, with the PAW one-centre terms)
E sigma→0 (E₀):  -76087.801444 eV

Our DFT code, spin-polarised r²SCAN+U with U in eV of Ce 4.03, V 5.23, polymorph S8, seeded moments: nominal charges (some lines and columns)
Crystal: 50 atoms, lattice volume = 718.406 Å³
Starting moments: Σ|m| = 7.6 μB on 8 of 50 sites
SCF iter   1: dr2=4.67e3  M=1.386 μB ∫|m|=9.781 μB
SCF iter   2: dr2=2.65e2  M=8.000 μB ∫|m|=8.957 μB
SCF iter  20: F=-75588.303508 eV  dr2=5.13e2  M=8.000 μB ∫|m|=11.091 μB
SCF iter  38: F=-76087.802600 eV  dr2=4.75e-8  M=6.000 μB ∫|m|=9.411 μB
SCF converged after 38 iterations
Magnetization: 6.0000 μB (209.0000 up, 203.0000 down)
Absolute magnetization: 9.3771 μB (∫|ρ↑−ρ↓|, with the PAW one-centre terms)
E sigma→0 (E₀):  -76087.802600 eV

Our DFT code, spin-polarised r²SCAN+U with U in eV of Ce 4.03, V 5.23, polymorph S8, seeded moments: last state (some lines and columns)
Crystal: 50 atoms, lattice volume = 718.406 Å³
Starting moments: Σ|m| = 8.17 μB on 8 of 50 sites
SCF iter   1: dr2=4.47e3  M=6.653 μB ∫|m|=12.555 μB
SCF iter   2: dr2=2.63e2  M=8.000 μB ∫|m|=9.374 μB
SCF iter  11: F=-76086.766360 eV  dr2=2.28e0  M=8.000 μB ∫|m|=9.571 μB
SCF iter  21: F=-76087.799657 eV  dr2=6.32e-6  M=8.000 μB ∫|m|=9.440 μB
SCF converged after 21 iterations
Magnetization: 8.0000 μB (210.0000 up, 202.0000 down)
Absolute magnetization: 9.4082 μB (∫|ρ↑−ρ↓|, with the PAW one-centre terms)
E sigma→0 (E₀):  -76087.799657 eV

Our DFT code, spin-polarised r²SCAN+U with U in eV of Ce 3.93, V 5.23, polymorph S9, seeded moments: free atoms (some lines and columns)
Crystal: 50 atoms, lattice volume = 707.490 Å³
Starting moments: Σ|m| = 8 μB on 8 of 50 sites
SCF iter   1: F=-71725.203559 eV  dr2=4.48e3  M=4.512 μB ∫|m|=12.593 μB
SCF iter   2: F=-75953.389712 eV  dr2=2.71e2  M=8.000 μB ∫|m|=10.698 μB
SCF iter  14: F=-75553.432179 eV  dr2=5.55e2  M=8.440 μB ∫|m|=14.256 μB
SCF iter  27: F=-76087.705750 eV  dr2=2.21e-7  M=8.000 μB ∫|m|=9.481 μB
SCF converged after 27 iterations
Magnetization: 8.0000 μB (210.0000 up, 202.0000 down)
Absolute magnetization: 9.4515 μB (∫|ρ↑−ρ↓|, with the PAW one-centre terms)
E sigma→0 (E₀):  -76087.705750 eV

Our DFT code, spin-polarised r²SCAN+U with U in eV of Ce 3.93, V 5.23, polymorph S9, seeded moments: nominal charges (some lines and columns)
Crystal: 50 atoms, lattice volume = 707.490 Å³
Starting moments: Σ|m| = 7.6 μB on 8 of 50 sites
SCF iter   1: dr2=4.57e3  M=5.656 μB ∫|m|=8.999 μB
SCF iter   2: dr2=2.62e2  M=8.000 μB ∫|m|=8.987 μB
SCF iter  11: F=-76086.083621 eV  dr2=1.18e0  M=8.000 μB ∫|m|=9.409 μB
SCF iter  21: F=-76087.695957 eV  dr2=5.78e-8  M=8.000 μB ∫|m|=9.481 μB
SCF converged after 21 iterations
Magnetization: 8.0000 μB (210.0000 up, 202.0000 down)
Absolute magnetization: 9.4508 μB (∫|ρ↑−ρ↓|, with the PAW one-centre terms)
E sigma→0 (E₀):  -76087.695957 eV

Our DFT code, spin-polarised r²SCAN+U with U in eV of Ce 3.93, V 5.23, polymorph S9, seeded moments: last state (some lines and columns)
Crystal: 50 atoms, lattice volume = 707.490 Å³
Starting moments: Σ|m| = 8.16 μB on 8 of 50 sites
SCF iter   1: dr2=4.43e3  M=7.199 μB ∫|m|=11.715 μB
SCF iter   2: dr2=2.59e2  M=8.000 μB ∫|m|=9.324 μB
SCF iter  11: F=-76086.920456 eV  dr2=1.92e0  M=8.000 μB ∫|m|=9.563 μB
SCF iter  21: F=-76087.705684 eV  dr2=6.05e-6  M=8.000 μB ∫|m|=9.481 μB
SCF converged after 21 iterations
Magnetization: 8.0000 μB (210.0000 up, 202.0000 down)
Absolute magnetization: 9.4511 μB (∫|ρ↑−ρ↓|, with the PAW one-centre terms)
E sigma→0 (E₀):  -76087.705684 eV
